# A search under pressure: Zr5Se4Xe12N24Cl12

DFT here is VASP in r²SCAN+rVV10.

Se at 20 GPa, as DFT relaxed it:
P3221; a 3.567, b 3.567, c 5.105, α 90.0, β 90.0, γ 120.0
Se 3a 0.279 0.000 0.667
Se has 6 neighbours at 2.42–2.82 Å.

VASP's OSZICAR for Se at 20 GPa, and the stress from its OUTCAR, to which the script adds a correction for the finite basis (the Pulay stress):
       N       E                     dE             d eps       ncg     rms          rms(c)
DAV:   1    -0.415500120670E+02   -0.41550E+02   -0.26622E-01  5176   0.325E+00    0.238E-01
DAV:   2    -0.415522360064E+02   -0.22239E-02   -0.13716E-02  5864   0.603E-01    0.176E-01
DAV:   3    -0.415524515443E+02   -0.21554E-03   -0.93218E-04  5392   0.203E-01    0.208E-02
DAV:   4    -0.415524346003E+02    0.16944E-04   -0.88566E-05  5664   0.453E-02    0.131E-02
DAV:   5    -0.415524310468E+02    0.35534E-05   -0.85114E-06  5584   0.189E-02    0.451E-03
DAV:   6    -0.415524306365E+02    0.41032E-06   -0.16231E-06  4776   0.615E-03
   1 F= -.41552431E+02 E0= -.41552431E+02  d E =-.277836E-07
  in kB     199.47884   199.47884   201.75790    -0.00000    -0.00000     0.00000
  external pressure =      200.24 kB  Pullay stress =        0.00 kB

Xe at 20 GPa, as DFT relaxed it:
P63/mmc; a 3.498, b 3.498, c 5.716, α 90.0, β 90.0, γ 120.0
Xe 2c 0.333 0.667 0.250
Xe has 12 neighbours at 3.50 Å.

VASP's OSZICAR for Xe at 20 GPa, and the stress from its OUTCAR, to which the script adds a correction for the finite basis (the Pulay stress):
       N       E                     dE             d eps       ncg     rms          rms(c)
DAV:   1    -0.451710905755E+02   -0.45171E+02   -0.45092E-01  3744   0.327E+00    0.671E-01
DAV:   2    -0.451716144427E+02   -0.52387E-03   -0.60698E-03  3984   0.377E-01    0.431E-01
DAV:   3    -0.451719703185E+02   -0.35588E-03   -0.99873E-04  3784   0.170E-01    0.251E-02
DAV:   4    -0.451719656311E+02    0.46875E-05   -0.47203E-05  4000   0.280E-02    0.164E-02
DAV:   5    -0.451719778862E+02   -0.12255E-04   -0.82786E-06  3808   0.146E-02    0.157E-03
DAV:   6    -0.451719775401E+02    0.34610E-06   -0.11765E-07  3160   0.174E-03
   1 F= -.45171978E+02 E0= -.45171978E+02  d E =-.533269E-12
  in kB     199.60169   199.60169   200.28408     0.00000    -0.00000     0.00000
  external pressure =      199.83 kB  Pullay stress =        0.00 kB

N at 20 GPa, as DFT relaxed it:
R-3c; a 7.389, b 7.389, c 10.405, α 90.0, β 90.0, γ 120.0
N 36f 0.462 0.397 0.118
N 12c 0.333 0.667 0.614
N–N contacts of 1.09 Å.

VASP's OSZICAR for N at 20 GPa, and the stress from its OUTCAR, to which the script adds a correction for the finite basis (the Pulay stress):
       N       E                     dE             d eps       ncg     rms          rms(c)
DAV:   1    -0.139745241700E+03   -0.13975E+03   -0.28603E+00  4835   0.219E+01    0.122E+00
DAV:   2    -0.139743866374E+03    0.13753E-02   -0.97144E-02  5128   0.200E+00    0.668E-01
DAV:   3    -0.139743537764E+03    0.32861E-03   -0.88338E-03  6016   0.747E-01    0.156E-01
DAV:   4    -0.139743667357E+03   -0.12959E-03   -0.14916E-04  5768   0.100E-01    0.397E-02
DAV:   5    -0.139743673156E+03   -0.57988E-05   -0.55008E-05  5488   0.442E-02    0.597E-03
DAV:   6    -0.139743673430E+03   -0.27448E-06   -0.13411E-06  2432   0.133E-02
   1 F= -.13974367E+03 E0= -.13974367E+03  d E =-.513172E-12
  in kB     196.01439   196.01439   197.44243    -0.00000    -0.00000     0.00000
  external pressure =      196.49 kB  Pullay stress =        0.00 kB

ZrNCl at 20 GPa, as DFT relaxed it:
R-3m; a 3.484, b 3.484, c 24.736, α 90.0, β 90.0, γ 120.0
Zr 6c 0.667 0.333 0.219
N 6c 0.667 0.333 0.133
Cl 6c 0.333 0.667 0.289
Zr has 7 N/Cl at 2.06–2.64 Å.

VASP's OSZICAR for ZrNCl at 20 GPa, and the stress from its OUTCAR, to which the script adds a correction for the finite basis (the Pulay stress):
       N       E                     dE             d eps       ncg     rms          rms(c)
DAV:   1    -0.905410099565E+02   -0.90541E+02   -0.29089E+00  6888   0.159E+01    0.212E+00
DAV:   2    -0.904415961433E+02    0.99414E-01   -0.17032E-01  6616   0.514E+00    0.925E-01
DAV:   3    -0.904307176556E+02    0.10878E-01   -0.51425E-02  6400   0.156E+00    0.458E-01
DAV:   4    -0.904305591684E+02    0.15849E-03   -0.10556E-02  7280   0.662E-01    0.245E-01
DAV:   5    -0.904303959881E+02    0.16318E-03   -0.79997E-04  6512   0.220E-01    0.546E-02
DAV:   6    -0.904303743455E+02    0.21643E-04   -0.11236E-04  6880   0.100E-01    0.279E-02
DAV:   7    -0.904303699693E+02    0.43762E-05   -0.17050E-05  6352   0.371E-02    0.117E-02
DAV:   8    -0.904303712459E+02   -0.12767E-05   -0.42332E-06  4984   0.141E-02
   1 F= -.90430371E+02 E0= -.90430371E+02  d E =-.509328E-21
  in kB     194.25312   194.25312   194.27160    -0.00000    -0.00000     0.00000
  external pressure =      194.26 kB  Pullay stress =        0.00 kB

ZrCl4 at 20 GPa, as DFT relaxed it:
I41/a (origin choice 1); a 5.462, b 5.462, c 11.656, α 90.0, β 90.0, γ 90.0
Zr 4a 0.000 0.500 0.250
Cl 16f 0.844 0.741 0.424
Zr has 8 Cl at 2.46–2.56 Å.

VASP's OSZICAR for ZrCl4 at 20 GPa, and the stress from its OUTCAR, to which the script adds a correction for the finite basis (the Pulay stress):
       N       E                     dE             d eps       ncg     rms          rms(c)
DAV:   1    -0.113078136104E+03   -0.11308E+03   -0.38605E+00  5420   0.113E+01    0.261E+00
DAV:   2    -0.113055762373E+03    0.22374E-01   -0.94237E-02  5972   0.206E+00    0.156E+00
DAV:   3    -0.113052860703E+03    0.29017E-02   -0.36901E-02  5908   0.891E-01    0.527E-01
DAV:   4    -0.113053523845E+03   -0.66314E-03   -0.15730E-03  6188   0.251E-01    0.131E-01
DAV:   5    -0.113053450522E+03    0.73322E-04   -0.17683E-04  5740   0.786E-02    0.373E-02
DAV:   6    -0.113053428220E+03    0.22302E-04   -0.73751E-05  5508   0.386E-02    0.130E-02
DAV:   7    -0.113053427063E+03    0.11567E-05   -0.22958E-06  3196   0.949E-03
   1 F= -.11305343E+03 E0= -.11305343E+03  d E =-.283252E-16
  in kB     196.29408   196.29408   196.40687     0.00000    -0.00000     0.00000
  external pressure =      196.33 kB  Pullay stress =        0.00 kB
